# A comparison of methods: LiErAlPbBr9 (part 1 of 2)

The nominal charges in LiErAlPbBr9 are Li +1, Er +3, Al +3, Pb +2 and Br -1.

VASP's OUTCAR for polymorph F1, relaxed in r2SCAN+D3(BJ)
  FREE ENERGIE OF THE ION-ELECTRON SYSTEM (eV)
  ---------------------------------------------------
  free  energy   TOTEN  =      -484.11469590 eV
  energy  without entropy=     -484.11469590  energy(sigma->0) =     -484.11469590
 Edisp (eV)   -2.83171
  in kB      -0.44329    -0.23811    -0.43112     0.00311     0.08955     0.09093
  external pressure =       -0.37 kB  Pullay stress =        0.00 kB
 VOLUME and BASIS-vectors are now :
 -----------------------------------------------------------------------------
  energy-cutoff  :      600.00
  volume of cell :      820.97
      direct lattice vectors                 reciprocal lattice vectors
     7.022145609 -0.006119199 -0.005365523     0.142385168 -0.001316808 -0.026569013
     0.069821875  7.457686741  0.004563933     0.000106195  0.134097380 -0.013950809
     2.940058336  1.628446572 15.675266059     0.000048706 -0.000039494  0.063789738
  length of vectors
     7.022150325  7.458014981 16.031523549     0.144848827  0.134821155  0.063789769

VASP's OUTCAR for polymorph F1, relaxed in r2SCAN+D4
  FREE ENERGIE OF THE ION-ELECTRON SYSTEM (eV)
  ---------------------------------------------------
  free  energy   TOTEN  =      -483.39479433 eV
  energy  without entropy=     -483.39479433  energy(sigma->0) =     -483.39479433
  Edisp (eV):   -2.07504
  in kB      -0.07995    -0.00877    -0.04504    -0.04663     0.02299     0.01030
  external pressure =       -0.04 kB  Pullay stress =        0.00 kB
 VOLUME and BASIS-vectors are now :
 -----------------------------------------------------------------------------
  energy-cutoff  :      600.00
  volume of cell :      833.68
      direct lattice vectors                 reciprocal lattice vectors
     7.041012892 -0.002638121 -0.002562360     0.142014880 -0.001320830 -0.026504381
     0.073714872  7.519282462  0.020257679     0.000044688  0.133029140 -0.014166291
     2.955041048  1.676234116 15.750067008     0.000023047 -0.000171316  0.063505702
  length of vectors
     7.041013853  7.519671070 16.112313278     0.144473018  0.133781307  0.063505937

VASP's OUTCAR for polymorph F1, relaxed in r2SCAN+rVV10
  FREE ENERGIE OF THE ION-ELECTRON SYSTEM (eV)
  ---------------------------------------------------
  free  energy   TOTEN  =      -475.45385390 eV
  energy  without entropy=     -475.45385390  energy(sigma->0) =     -475.45385390
  in kB      -0.18711    -0.13802    -0.21058     0.00380    -0.04919     0.06011
  external pressure =       -0.18 kB  Pullay stress =        0.00 kB
 VOLUME and BASIS-vectors are now :
 -----------------------------------------------------------------------------
  energy-cutoff  :      600.00
  volume of cell :      813.01
      direct lattice vectors                 reciprocal lattice vectors
     7.009683933 -0.000656192  0.005227405     0.142679534 -0.001494187 -0.026670992
     0.076867572  7.426305789 -0.004831575     0.000023051  0.134647101 -0.014008326
     2.936688487  1.624471421 15.619144579    -0.000047745  0.000042151  0.064028586
  length of vectors
     7.009685913  7.426705167 15.975629066     0.145158616  0.135373836  0.064028617

VASP's OUTCAR for polymorph F2, relaxed in r2SCAN+D3(BJ)
  FREE ENERGIE OF THE ION-ELECTRON SYSTEM (eV)
  ---------------------------------------------------
  free  energy   TOTEN  =      -484.03516112 eV
  energy  without entropy=     -484.03516112  energy(sigma->0) =     -484.03516112
 Edisp (eV)   -2.78250
  in kB      -0.14397    -0.41260    -0.10447     0.06970    -0.03653    -0.03871
  external pressure =       -0.22 kB  Pullay stress =        0.00 kB
 VOLUME and BASIS-vectors are now :
 -----------------------------------------------------------------------------
  energy-cutoff  :      600.00
  volume of cell :      833.89
      direct lattice vectors                 reciprocal lattice vectors
     7.012189793 -0.000291812  0.003721427     0.142604668  0.042275800  0.011108164
    -2.260028026  7.623852508 -0.001252806    -0.000003149  0.131169012  0.016219051
    -0.643242499 -1.928749209 15.598329564    -0.000034023  0.000000449  0.064108081
  length of vectors
     7.012190787  7.951783153 15.730280341     0.149153364  0.132167951  0.064108090

VASP's OUTCAR for polymorph F2, relaxed in r2SCAN+D4
  FREE ENERGIE OF THE ION-ELECTRON SYSTEM (eV)
  ---------------------------------------------------
  free  energy   TOTEN  =      -483.32977065 eV
  energy  without entropy=     -483.32977065  energy(sigma->0) =     -483.32977065
  Edisp (eV):   -2.03904
  in kB      -0.11166    -0.29127    -0.08272     0.04671    -0.04831    -0.04876
  external pressure =       -0.16 kB  Pullay stress =        0.00 kB
 VOLUME and BASIS-vectors are now :
 -----------------------------------------------------------------------------
  energy-cutoff  :      600.00
  volume of cell :      847.74
      direct lattice vectors                 reciprocal lattice vectors
     7.034530556 -0.001252039  0.005645665     0.142154487  0.041967000  0.011063747
    -2.268270689  7.686266295 -0.011269088     0.000010083  0.130129046  0.016294896
    -0.640776712 -1.963597902 15.681449531    -0.000051171  0.000078405  0.063777342
  length of vectors
     7.034532933  8.013979565 15.816895109     0.148632210  0.131145310  0.063777411

VASP's OUTCAR for polymorph F2, relaxed in r2SCAN+rVV10
  FREE ENERGIE OF THE ION-ELECTRON SYSTEM (eV)
  ---------------------------------------------------
  free  energy   TOTEN  =      -475.36699906 eV
  energy  without entropy=     -475.36699906  energy(sigma->0) =     -475.36699906
  in kB      -0.07205    -0.36657    -0.04413     0.07759    -0.04057    -0.03300
  external pressure =       -0.16 kB  Pullay stress =        0.00 kB
 VOLUME and BASIS-vectors are now :
 -----------------------------------------------------------------------------
  energy-cutoff  :      600.00
  volume of cell :      826.66
      direct lattice vectors                 reciprocal lattice vectors
     6.998708610 -0.001729612 -0.000699408     0.142895116  0.042460064  0.011210387
    -2.257245762  7.595485953  0.003976213     0.000034156  0.131658815  0.016201815
    -0.651422716 -1.913537568 15.551118479     0.000006418 -0.000031754  0.064300418
  length of vectors
     6.998708858  7.923798401 15.681940682     0.149490950  0.132651964  0.064300426

VASP's OUTCAR for polymorph F3, relaxed in r2SCAN+D3(BJ)
  FREE ENERGIE OF THE ION-ELECTRON SYSTEM (eV)
  ---------------------------------------------------
  free  energy   TOTEN  =      -484.06938058 eV
  energy  without entropy=     -484.06938058  energy(sigma->0) =     -484.06938058
 Edisp (eV)   -2.79597
  in kB      -0.44029    -0.08677    -0.14068    -0.00068     0.00333    -0.00586
  external pressure =       -0.22 kB  Pullay stress =        0.00 kB
 VOLUME and BASIS-vectors are now :
 -----------------------------------------------------------------------------
  energy-cutoff  :      600.00
  volume of cell :      831.44
      direct lattice vectors                 reciprocal lattice vectors
     7.867003606 -0.000336131  0.002948923     0.127098793  0.004165120  0.038908995
    -0.330606388 10.035016385  0.005721745     0.000000737  0.099645727  0.009391610
    -3.191073003 -0.992437217 10.530088100    -0.000035594 -0.000055311  0.094949968
  length of vectors
     7.867004166 10.040462497 11.047652870     0.132986320  0.100087329  0.094949990

VASP's OUTCAR for polymorph F3, relaxed in r2SCAN+D4
  FREE ENERGIE OF THE ION-ELECTRON SYSTEM (eV)
  ---------------------------------------------------
  free  energy   TOTEN  =      -483.35898790 eV
  energy  without entropy=     -483.35898790  energy(sigma->0) =     -483.35898790
  Edisp (eV):   -2.05177
  in kB      -0.43934    -0.12877    -0.15160     0.01989     0.00588     0.01826
  external pressure =       -0.24 kB  Pullay stress =        0.00 kB
 VOLUME and BASIS-vectors are now :
 -----------------------------------------------------------------------------
  energy-cutoff  :      600.00
  volume of cell :      843.48
      direct lattice vectors                 reciprocal lattice vectors
     7.910326294  0.006804725  0.013660765     0.126347007  0.004011807  0.038551863
    -0.323325416 10.076345549  0.011072056    -0.000101404  0.099228867  0.009290496
    -3.195245788 -0.993392366 10.575235716    -0.000163105 -0.000109073  0.094501013
  length of vectors
     7.910341017 10.081537657 11.091980638     0.132158643  0.099662890  0.094501217

VASP's OUTCAR for polymorph F3, relaxed in r2SCAN+rVV10
  FREE ENERGIE OF THE ION-ELECTRON SYSTEM (eV)
  ---------------------------------------------------
  free  energy   TOTEN  =      -475.39876721 eV
  energy  without entropy=     -475.39876721  energy(sigma->0) =     -475.39876721
  in kB      -0.34314    -0.02817    -0.06702    -0.00621     0.00068    -0.02203
  external pressure =       -0.15 kB  Pullay stress =        0.00 kB
 VOLUME and BASIS-vectors are now :
 -----------------------------------------------------------------------------
  energy-cutoff  :      600.00
  volume of cell :      825.40
      direct lattice vectors                 reciprocal lattice vectors
     7.855180892 -0.002696228 -0.004956582     0.127330680  0.004241940  0.039158241
    -0.333117538 10.007457475 -0.000892536     0.000040287  0.099927668  0.009489392
    -3.196546102 -0.996017248 10.502091725     0.000060099  0.000010495  0.095238414
  length of vectors
     7.855182918 10.013000210 11.022880201     0.133283398  0.100377234  0.095238434

VASP's OUTCAR for polymorph S9, relaxed in r2SCAN+D3(BJ)
  FREE ENERGIE OF THE ION-ELECTRON SYSTEM (eV)
  ---------------------------------------------------
  free  energy   TOTEN  =      -968.00930464 eV
  energy  without entropy=     -968.00930464  energy(sigma->0) =     -968.00930464
 Edisp (eV)   -5.60512
  in kB      -0.00119    -0.45689    -0.23294     0.13571    -0.15691     0.03718
  external pressure =       -0.23 kB  Pullay stress =        0.00 kB
 VOLUME and BASIS-vectors are now :
 -----------------------------------------------------------------------------
  energy-cutoff  :      600.00
  volume of cell :     1659.46
      direct lattice vectors                 reciprocal lattice vectors
    11.059532015  0.007727972  0.012083401     0.090383032  0.011836052  0.026027279
    -1.647328389 12.581984179 -0.001171393    -0.000079142  0.079470370  0.021610176
    -3.007963032 -3.244659258 11.921060826    -0.000091622 -0.000004188  0.083860894
  length of vectors
    11.059541316 12.689366338 12.715633941     0.094797699  0.082356212  0.083860944

VASP's OUTCAR for polymorph S9, relaxed in r2SCAN+D4
  FREE ENERGIE OF THE ION-ELECTRON SYSTEM (eV)
  ---------------------------------------------------
  free  energy   TOTEN  =      -966.58228727 eV
  energy  without entropy=     -966.58228727  energy(sigma->0) =     -966.58228727
  Edisp (eV):   -4.11396
  in kB      -0.07477    -0.49244    -0.24129     0.13963    -0.13543     0.03906
  external pressure =       -0.27 kB  Pullay stress =        0.00 kB
 VOLUME and BASIS-vectors are now :
 -----------------------------------------------------------------------------
  energy-cutoff  :      600.00
  volume of cell :     1682.87
      direct lattice vectors                 reciprocal lattice vectors
    11.101968096  0.011671745  0.025663102     0.090002320  0.011753205  0.025715150
    -1.649203838 12.615351849  0.006274825    -0.000132752  0.079240505  0.021389872
    -3.006080015 -3.245501692 12.004566077    -0.000192336 -0.000066545  0.083235483
  length of vectors
    11.102003893 12.722696843 12.793725219     0.094338881  0.082076804  0.083235731

VASP's OUTCAR for polymorph S9, relaxed in r2SCAN+rVV10
  FREE ENERGIE OF THE ION-ELECTRON SYSTEM (eV)
  ---------------------------------------------------
  free  energy   TOTEN  =      -950.67463388 eV
  energy  without entropy=     -950.67463388  energy(sigma->0) =     -950.67463388
  in kB      -0.02429    -0.35145    -0.17467     0.14272    -0.14417    -0.00114
  external pressure =       -0.18 kB  Pullay stress =        0.00 kB
 VOLUME and BASIS-vectors are now :
 -----------------------------------------------------------------------------
  energy-cutoff  :      600.00
  volume of cell :     1650.29
      direct lattice vectors                 reciprocal lattice vectors
    11.051025701 -0.003713313 -0.016886584     0.090533154  0.011854345  0.026067365
    -1.650580756 12.551712567  0.024550013     0.000060074  0.079635660  0.021802080
    -2.999309509 -3.254778927 11.896876226     0.000128380 -0.000147507  0.084047689
  length of vectors
    11.051039226 12.659798888 12.693506503     0.094954120  0.082566171  0.084047916

VASP's OUTCAR for polymorph S7, relaxed in r2SCAN+D3(BJ)
  FREE ENERGIE OF THE ION-ELECTRON SYSTEM (eV)
  ---------------------------------------------------
  free  energy   TOTEN  =      -484.01073712 eV
  energy  without entropy=     -484.01073712  energy(sigma->0) =     -484.01073712
 Edisp (eV)   -2.80643
  in kB      -0.47448    -0.03203    -0.10973    -0.05832     0.02364     0.00398
  external pressure =       -0.21 kB  Pullay stress =        0.00 kB
 VOLUME and BASIS-vectors are now :
 -----------------------------------------------------------------------------
  energy-cutoff  :      600.00
  volume of cell :      828.62
      direct lattice vectors                 reciprocal lattice vectors
     7.895110289 -0.004613028 -0.008328691     0.126618187 -0.001813713 -0.039271352
     0.140139587  9.906532836 -0.005688345     0.000051398  0.100938637 -0.007185051
     3.295455990  0.752173643 10.590428197     0.000099605  0.000052790  0.094390145
  length of vectors
     7.895116030  9.907525639 11.116787521     0.132580896  0.101194052  0.094390212

VASP's OUTCAR for polymorph S7, relaxed in r2SCAN+D4
  FREE ENERGIE OF THE ION-ELECTRON SYSTEM (eV)
  ---------------------------------------------------
  free  energy   TOTEN  =      -483.29643624 eV
  energy  without entropy=     -483.29643624  energy(sigma->0) =     -483.29643624
  Edisp (eV):   -2.05842
  in kB      -0.56296    -0.14909    -0.17194    -0.03558     0.02996    -0.00672
  external pressure =       -0.29 kB  Pullay stress =        0.00 kB
 VOLUME and BASIS-vectors are now :
 -----------------------------------------------------------------------------
  energy-cutoff  :      600.00
  volume of cell :      840.78
      direct lattice vectors                 reciprocal lattice vectors
     7.939545644  0.013179353 -0.024405131     0.125835982 -0.002123712 -0.038822502
     0.163260996  9.945996878 -0.014896712    -0.000188586  0.100535485 -0.007059820
     3.294207204  0.753088271 10.636369007     0.000288466  0.000135932  0.093918081
  length of vectors
     7.939594091  9.947347886 11.160254867     0.131705699  0.100783235  0.093918622

VASP's OUTCAR for polymorph S7, relaxed in r2SCAN+rVV10
  FREE ENERGIE OF THE ION-ELECTRON SYSTEM (eV)
  ---------------------------------------------------
  free  energy   TOTEN  =      -475.34439001 eV
  energy  without entropy=     -475.34439001  energy(sigma->0) =     -475.34439001
  in kB      -0.32957     0.11140     0.05379    -0.04655     0.03659     0.02317
  external pressure =       -0.05 kB  Pullay stress =        0.00 kB
 VOLUME and BASIS-vectors are now :
 -----------------------------------------------------------------------------
  energy-cutoff  :      600.00
  volume of cell :      822.21
      direct lattice vectors                 reciprocal lattice vectors
     7.880797934 -0.015144961  0.006471331     0.126920160 -0.001606654 -0.039631402
     0.126674828  9.878479944  0.005205336     0.000200550  0.101231433 -0.007316696
     3.308307938  0.756995010 10.564217352    -0.000077846 -0.000048896  0.094687048
  length of vectors
     7.880815143  9.879293478 11.095973644     0.132973518  0.101495701  0.094687092

VASP's OUTCAR for polymorph S13, relaxed in r2SCAN+D3(BJ)
  FREE ENERGIE OF THE ION-ELECTRON SYSTEM (eV)
  ---------------------------------------------------
  free  energy   TOTEN  =      -484.00210852 eV
  energy  without entropy=     -484.00210852  energy(sigma->0) =     -484.00210852
 Edisp (eV)   -2.79229
  in kB      -0.41048    -0.04220    -0.10343    -0.01527    -0.00989     0.00085
  external pressure =       -0.19 kB  Pullay stress =        0.00 kB
 VOLUME and BASIS-vectors are now :
 -----------------------------------------------------------------------------
  energy-cutoff  :      600.00
  volume of cell :      832.25
      direct lattice vectors                 reciprocal lattice vectors
     7.873285261 -0.001088451  0.008233538     0.126970973  0.002729237  0.039385414
    -0.216919492 10.018819692  0.005046161     0.000004598  0.099807825  0.008797416
    -3.251588044 -0.929491600 10.546902013    -0.000099123 -0.000049884  0.094779616
  length of vectors
     7.873289642 10.021168971 11.075825997     0.132967242  0.100194793  0.094779681

VASP's OUTCAR for polymorph S13, relaxed in r2SCAN+D4
  FREE ENERGIE OF THE ION-ELECTRON SYSTEM (eV)
  ---------------------------------------------------
  free  energy   TOTEN  =      -483.29300904 eV
  energy  without entropy=     -483.29300904  energy(sigma->0) =     -483.29300904
  Edisp (eV):   -2.04906
  in kB      -0.43677    -0.15257    -0.17093    -0.00510    -0.02172     0.01252
  external pressure =       -0.25 kB  Pullay stress =        0.00 kB
 VOLUME and BASIS-vectors are now :
 -----------------------------------------------------------------------------
  energy-cutoff  :      600.00
  volume of cell :      844.53
      direct lattice vectors                 reciprocal lattice vectors
     7.919146608  0.004815193  0.018259423     0.126184604  0.002598626  0.039054222
    -0.210675962 10.063895399  0.011055382    -0.000080466  0.099353864  0.008697622
    -3.257862105 -0.929534939 10.588037046    -0.000217526 -0.000108221  0.094369781
  length of vectors
     7.919169122 10.066106357 11.116844390     0.132115629  0.099733873  0.094370094

VASP's OUTCAR for polymorph S13, relaxed in r2SCAN+rVV10
  FREE ENERGIE OF THE ION-ELECTRON SYSTEM (eV)
  ---------------------------------------------------
  free  energy   TOTEN  =      -475.33287890 eV
  energy  without entropy=     -475.33287890  energy(sigma->0) =     -475.33287890
  in kB      -0.36010    -0.00052    -0.05382     0.05316     0.01743     0.01672
  external pressure =       -0.14 kB  Pullay stress =        0.00 kB
 VOLUME and BASIS-vectors are now :
 -----------------------------------------------------------------------------
  energy-cutoff  :      600.00
  volume of cell :      826.10
      direct lattice vectors                 reciprocal lattice vectors
     7.859267627 -0.008369739 -0.005798912     0.127270342  0.002701668  0.039501304
    -0.204539469  9.983323641 -0.023792129     0.000113064  0.100189921  0.008628093
    -3.250134448 -0.903448701 10.533488861     0.000070320  0.000227788  0.094976542
  length of vectors
     7.859274223  9.985447080 11.060469297     0.133286878  0.100560813  0.094976841

VASP's OUTCAR for polymorph S12, relaxed in r2SCAN+D3(BJ)
  FREE ENERGIE OF THE ION-ELECTRON SYSTEM (eV)
  ---------------------------------------------------
  free  energy   TOTEN  =      -484.01895247 eV
  energy  without entropy=     -484.01895247  energy(sigma->0) =     -484.01895247
 Edisp (eV)   -2.82752
  in kB      -0.44729     0.00351    -0.04872    -0.01642    -0.00641     0.00067
  external pressure =       -0.16 kB  Pullay stress =        0.00 kB
 VOLUME and BASIS-vectors are now :
 -----------------------------------------------------------------------------
  energy-cutoff  :      600.00
  volume of cell :      822.63
      direct lattice vectors                 reciprocal lattice vectors
     7.871649816 -0.006289742  0.005235640     0.127011950  0.001019506  0.040647936
    -0.082016133  9.940299579  0.006958247     0.000075006  0.100595553  0.008079235
    -3.356978903 -0.841646342 10.510607432    -0.000063318 -0.000067104  0.095116383
  length of vectors
     7.871654070  9.940640361 11.065737414     0.133361650  0.100919498  0.095116428

VASP's OUTCAR for polymorph S12, relaxed in r2SCAN+D4
  FREE ENERGIE OF THE ION-ELECTRON SYSTEM (eV)
  ---------------------------------------------------
  free  energy   TOTEN  =      -483.29671329 eV
  energy  without entropy=     -483.29671329  energy(sigma->0) =     -483.29671329
  Edisp (eV):   -2.07425
  in kB      -0.41306    -0.02159    -0.06885    -0.03581    -0.00015    -0.00532
  external pressure =       -0.17 kB  Pullay stress =        0.00 kB
 VOLUME and BASIS-vectors are now :
 -----------------------------------------------------------------------------
  energy-cutoff  :      600.00
  volume of cell :      833.51
      direct lattice vectors                 reciprocal lattice vectors
     7.905281521 -0.003995970  0.011330850     0.126440334  0.000922025  0.040354111
    -0.079442903  9.980541574  0.020877261     0.000039314  0.100178750  0.007900488
    -3.363483884 -0.831301316 10.557697715    -0.000135777 -0.000199087  0.094658688
  length of vectors
     7.905290651  9.980879578 11.111663545     0.132727023  0.100489807  0.094658995

VASP's OUTCAR for polymorph S12, relaxed in r2SCAN+rVV10
  FREE ENERGIE OF THE ION-ELECTRON SYSTEM (eV)
  ---------------------------------------------------
  free  energy   TOTEN  =      -475.35960457 eV
  energy  without entropy=     -475.35960457  energy(sigma->0) =     -475.35960457
  in kB      -0.27235     0.22568     0.11539    -0.00180    -0.08311     0.02133
  external pressure =        0.02 kB  Pullay stress =        0.00 kB
 VOLUME and BASIS-vectors are now :
 -----------------------------------------------------------------------------
  energy-cutoff  :      600.00
  volume of cell :      816.92
      direct lattice vectors                 reciprocal lattice vectors
     7.866806163 -0.022956516 -0.003568878     0.127136953  0.000702104  0.040811349
    -0.045137894  9.911097128 -0.029891859     0.000298078  0.100922107  0.007873319
    -3.360191743 -0.807791740 10.481684699     0.000044139  0.000288051  0.095440860
  length of vectors
     7.866840468  9.911244989 11.036717364     0.133528514  0.101229194  0.095441305

VASP's OUTCAR for polymorph S19, relaxed in r2SCAN+D3(BJ)
  FREE ENERGIE OF THE ION-ELECTRON SYSTEM (eV)
  ---------------------------------------------------
  free  energy   TOTEN  =      -967.88463747 eV
  energy  without entropy=     -967.88463747  energy(sigma->0) =     -967.88463747
 Edisp (eV)   -5.57719
  in kB       0.05602    -0.14591    -0.45348    -0.03202    -0.06285     0.11548
  external pressure =       -0.18 kB  Pullay stress =        0.00 kB
 VOLUME and BASIS-vectors are now :
 -----------------------------------------------------------------------------
  energy-cutoff  :      600.00
  volume of cell :     1667.58
      direct lattice vectors                 reciprocal lattice vectors
    11.013049689  0.003259726  0.000475113     0.090794025  0.022267616  0.017483881
    -3.002426605 12.240392740  0.002175160    -0.000025150  0.081686554  0.022522571
    -1.545304953 -3.410796534 12.368807660    -0.000003483 -0.000015221  0.080843904
  length of vectors
    11.013050181 12.603245006 12.923192458     0.095105666  0.084734644  0.080843906

VASP's OUTCAR for polymorph S19, relaxed in r2SCAN+D4
  FREE ENERGIE OF THE ION-ELECTRON SYSTEM (eV)
  ---------------------------------------------------
  free  energy   TOTEN  =      -966.46643076 eV
  energy  without entropy=     -966.46643076  energy(sigma->0) =     -966.46643076
  Edisp (eV):   -4.09338
  in kB      -0.03616    -0.15538    -0.49561    -0.03489    -0.03209     0.10769
  external pressure =       -0.23 kB  Pullay stress =        0.00 kB
 VOLUME and BASIS-vectors are now :
 -----------------------------------------------------------------------------
  energy-cutoff  :      600.00
  volume of cell :     1691.88
      direct lattice vectors                 reciprocal lattice vectors
    11.052341339  0.012221373  0.001651713     0.090451627  0.022018090  0.017346399
    -3.003197844 12.315097935  0.028201292    -0.000093033  0.081127513  0.022244836
    -1.552270716 -3.406935918 12.418694737    -0.000011819 -0.000187159  0.080470938
  length of vectors
    11.052348220 12.676025787 12.970764653     0.094695252  0.084122023  0.080471157

VASP's OUTCAR for polymorph S19, relaxed in r2SCAN+rVV10
  FREE ENERGIE OF THE ION-ELECTRON SYSTEM (eV)
  ---------------------------------------------------
  free  energy   TOTEN  =      -950.54162797 eV
  energy  without entropy=     -950.54162797  energy(sigma->0) =     -950.54162797
  in kB      -0.08342    -0.31227    -0.60036    -0.05921    -0.06689     0.10740
  external pressure =       -0.33 kB  Pullay stress =        0.00 kB
 VOLUME and BASIS-vectors are now :
 -----------------------------------------------------------------------------
  energy-cutoff  :      600.00
  volume of cell :     1657.38
      direct lattice vectors                 reciprocal lattice vectors
    10.995677358 -0.018966489 -0.003579839     0.090988820  0.022201831  0.017490096
    -2.980242069 12.217878891 -0.005178354     0.000148598  0.081893070  0.022546915
    -1.544234667 -3.395827032 12.344224288     0.000026449  0.000040792  0.081024076
  length of vectors
    10.995694298 12.576105685 12.895587432     0.095277437  0.084940334  0.081024091
